# A shear to the peak of the stress for S64: NaLi6Cr8CuO28

Its self-consistent runs, the preliminary ones and those for corrections included. Energies and band edges depend on the cutoff and k-points, and different programs and functionals share no zero. A gap that is reported also takes in k-points off these meshes
| Program | Functional | Cutoff (eV) | Cell | Å³/atom | k-points | Energy (eV) | Band edges on its mesh (eV) | Pressure (GPa) | Largest force (eV/Å) |
| --- | --- | --- | --- | --- | --- | --- | --- | --- | --- |
| Our DFT code | r2scan+rvv10 | 500 | Na1Li6Cu1Cr8O28 | 12.778 | 19 | −52326.89354 | 4.0496 4.9763 | 0.011 | 0.0092 |
| Our DFT code | r2scan+rvv10 | 500 | Na1Li6Cu1Cr8O28 | 12.778 | 52 | −52326.89353 | 4.0542 4.9703 | 0.011 | 0.0092 |
| Our DFT code | r2scan+rvv10 | 500 | Na1Li6Cu1Cr8O28 | 12.778 | 38 | −52326.89354 | 4.0542 4.9703 | 0.011 | 0.0092 |
| Our DFT code | r2scan+rvv10 | 500 | Na1Li6Cu1Cr8O28 | 12.778 | 37 | −52326.89007 | 4.0609 4.9746 | 0.055 | 0.0008 |
| Our DFT code | r2scan+rvv10 | 500 | Na1Li6Cu1Cr8O28 | 12.906 | 37 | −52326.88332 | 3.9641 4.8857 | −0.202 | 0.0021 |
| Our DFT code | r2scan+rvv10 | 500 | Na1Li6Cu1Cr8O28 | 12.906 | 37 | −52326.87723 | 3.9665 4.8799 | −0.369 | 0.0005 |
| Our DFT code | r2scan+rvv10 | 500 | Na1Li6Cu1Cr8O28 | 12.906 | 37 | −52326.87870 | 3.9571 4.8887 | −0.354 | 0.0003 |
| Our DFT code | r2scan+rvv10 | 500 | Na1Li6Cu1Cr8O28 | 12.778 | 37 | −52326.88754 | 4.0621 4.9766 | −0.015 | 0.0018 |
| Our DFT code | r2scan+rvv10 | 500 | Na1Li6Cu1Cr8O28 | 12.778 | 37 | −52326.88352 | 4.0651 4.9712 | 0.066 | 0.0009 |
| Our DFT code | r2scan+rvv10 | 500 | Na1Li6Cu1Cr8O28 | 12.795 | 37 | −52326.89045 | 4.0473 4.9639 | −0.001 | 0.0018 |
| Our DFT code | r2scan+rvv10 | 500 | Na1Li6Cu1Cr8O28 | 12.845 | 37 | −52326.84428 | 4.0303 4.9324 | −0.074 | 0.0012 |
| Our DFT code | r2scan+rvv10 | 500 | Na1Li6Cu1Cr8O28 | 12.819 | 37 | −52326.84452 | 4.0494 4.9503 | −0.000 | 0.0023 |
| Our DFT code | r2scan+rvv10 | 500 | Na1Li6Cu1Cr8O28 | 12.852 | 37 | −52326.70072 | 4.0578 4.9384 | −0.131 | 0.0008 |
| Our DFT code | r2scan+rvv10 | 500 | Na1Li6Cu1Cr8O28 | 12.808 | 37 | −52326.70126 | 4.0918 4.9683 | −0.010 | 0.0011 |
| Our DFT code | r2scan+rvv10 | 500 | Na1Li6Cu1Cr8O28 | 12.803 | 37 | −52326.70118 | 4.0951 4.9716 | 0.001 | 0.0024 |
| Our DFT code | r2scan+rvv10 | 500 | Na1Li6Cu1Cr8O28 | 12.787 | 37 | −52326.46188 | 4.1453 4.9971 | −0.168 | 0.0010 |
| Our DFT code | r2scan+rvv10 | 500 | Na1Li6Cu1Cr8O28 | 12.722 | 37 | −52326.46227 | 4.1958 5.0417 | −0.013 | 0.0016 |
| Our DFT code | r2scan+rvv10 | 500 | Na1Li6Cu1Cr8O28 | 12.716 | 37 | −52326.46212 | 4.2007 5.0458 | 0.000 | 0.0018 |
| Our DFT code | r2scan+rvv10 | 500 | Na1Li6Cu1Cr8O28 | 12.629 | 37 | −52326.12695 | 4.3104 5.1254 | −0.103 | 0.0014 |
| Our DFT code | r2scan+rvv10 | 500 | Na1Li6Cu1Cr8O28 | 12.589 | 37 | −52326.12719 | 4.3421 5.1537 | −0.008 | 0.0011 |
| Our DFT code | r2scan+rvv10 | 500 | Na1Li6Cu1Cr8O28 | 12.588 | 37 | −52326.12768 | 4.3429 5.1542 | −0.001 | 0.0013 |
| Our DFT code | r2scan+rvv10 | 500 | Na1Li6Cu1Cr8O28 | 12.461 | 37 | −52325.75397 | 4.3955 5.2464 | 0.570 | 0.0008 |
| Our DFT code | r2scan+rvv10 | 500 | Na1Li6Cu1Cr8O28 | 12.721 | 37 | −52325.99378 | 4.1677 5.0701 | 0.519 | 0.0021 |
| Our DFT code | r2scan+rvv10 | 500 | Na1Li6Cu1Cr8O28 | 13.116 | 37 | −52326.04727 | 3.8066 4.7634 | −0.438 | 0.0014 |
| Our DFT code | r2scan+rvv10 | 500 | Na1Li6Cu1Cr8O28 | 12.934 | 37 | −52326.05881 | 3.9551 4.8964 | −0.016 | 0.0020 |
| Our DFT code | r2scan+rvv10 | 500 | Na1Li6Cu1Cr8O28 | 12.902 | 37 | −52326.06198 | 3.9834 4.9198 | 0.049 | 0.0011 |
| Our DFT code | r2scan+rvv10 | 500 | Na1Li6Cu1Cr8O28 | 12.897 | 37 | −52326.06605 | 3.9886 4.9232 | 0.047 | 0.0008 |
| Our DFT code | r2scan+rvv10 | 500 | Na1Li6Cu1Cr8O28 | 12.911 | 37 | −52326.06702 | 3.9761 4.9125 | 0.012 | 0.0018 |
| Our DFT code | r2scan+rvv10 | 500 | Na1Li6Cu1Cr8O28 | 12.916 | 37 | −52326.06718 | 3.9718 4.9088 | 0.000 | 0.0014 |
| Our DFT code | r2scan+rvv10 | 500 | Na1Li6Cu1Cr8O28 | 12.651 | 37 | −52326.30647 | 4.2715 5.0991 | 0.004 | 0.0011 |
| Our DFT code | r2scan+rvv10 | 500 | Na1Li6Cu1Cr8O28 | 12.651 | 37 | −52326.30608 | 4.2722 5.1001 | 0.002 | 0.0009 |
| Our DFT code | r2scan+rvv10 | 500 | Na1Li6Cu1Cr8O28 | 12.524 | 37 | −52325.92764 | 4.4121 5.2099 | 0.022 | 0.0019 |
| Our DFT code | r2scan+rvv10 | 500 | Na1Li6Cu1Cr8O28 | 12.540 | 37 | −52325.93098 | 4.3981 5.1968 | −0.008 | 0.0011 |
| Our DFT code | r2scan+rvv10 | 500 | Na1Li6Cu1Cr8O28 | 12.564 | 37 | −52326.03151 | 4.3714 5.1757 | −0.009 | 0.0023 |
| Our DFT code | r2scan+rvv10 | 500 | Na1Li6Cu1Cr8O28 | 12.516 | 37 | −52325.82717 | 4.4222 5.2174 | 0.016 | 0.0012 |
| Our DFT code | r2scan+rvv10 | 500 | Na1Li6Cu1Cr8O28 | 12.523 | 37 | −52325.82782 | 4.4163 5.2119 | 0.000 | 0.0012 |
